# The insertion of one atom for F1-1: Na4SrTe2F2

Its self-consistent runs, the preliminary ones and those for corrections included. Energies and band edges depend on the cutoff and k-points, and different programs and functionals share no zero
| Program | Functional | Cutoff (eV) | Cell | Å³/atom | k-points | Energy (eV) | Pressure (GPa) | Largest force (eV/Å) |
| --- | --- | --- | --- | --- | --- | --- | --- | --- |
| VASP | r2scan+rvv10 | 600 | Na8Sr2Te4F4H1 | 20.955 | 6 | −217.99485 | 0.169 | 0.2236 |
| VASP | r2scan+rvv10 (spin) | 600 | Na8Sr2Te4F4H1 | 20.955 | 6 | −218.00664 | 0.178 | 0.2222 |
| VASP | r2scan+rvv10 (spin) | 600 | Na8Sr2Te4F4H1 | 20.955 | 6 | −218.00666 | 0.173 | 0.2230 |
| VASP | r2scan+rvv10 (spin) | 600 | Na8Sr2Te4F4H1 | 21.034 | 6 | −218.05170 | −0.016 | 0.0097 |
| VASP | r2scan+rvv10 | 600 | Na8Sr2Te4F4H1 | 20.950 | 6 | −218.03453 | 0.164 | 0.2760 |
| VASP | r2scan+rvv10 (spin) | 600 | Na8Sr2Te4F4H1 | 20.950 | 6 | −218.04509 | 0.160 | 0.2744 |
| VASP | r2scan+rvv10 (spin) | 600 | Na8Sr2Te4F4H1 | 20.950 | 6 | −218.04509 | 0.162 | 0.2744 |
| VASP | r2scan+rvv10 (spin) | 600 | Na8Sr2Te4F4H1 | 20.984 | 6 | −218.07713 | −0.017 | 0.0086 |
| VASP | r2scan+rvv10 (spin) | 600 | Na8Sr2Te4F4H1 | 20.970 | 6 | −218.07716 | −0.009 | 0.0064 |
| VASP | r2scan+rvv10 (spin) | 600 | Na8Sr2Te4F4H1 | 20.970 | 12 | −218.24973 | −0.002 | 0.0285 |
| VASP | r2scan+rvv10 (spin) | 600 | Na8Sr2Te4F4H1 | 20.970 | 12 | −218.24973 | −0.001 | 0.0285 |
| VASP | r2scan+rvv10 | 600 | Na8Sr2Te4F4 | 21.963 | 6 | −216.26096 | 0.006 | 0.0009 |
| VASP | r2scan+rvv10 | 600 | Na8Sr2Te4F4 | 21.963 | 12 | −216.26678 | 0.049 | 0.0016 |

Further known sources of error: the mesh of k-points or wave vectors.
